# Inelastic neutron scattering: Ho2Re3H18, polymorph S10

The nominal charges in Ho2Re3H18 are Ho +3, Re +4 and H -1.

Inelastic neutron scattering of polymorph S10: peaks of a powder's coherent one-phonon spectrum at 20 K, from the learned potential's phonons, averaged over Q from 2 to 10 1/Å
A peak is a bin, 1.30 meV wide, that stands over three combined standard errors above the dip between it and any higher one. The search starts after the first bin that lies wholly above 0.1 THz, and at most the ten highest are listed.
| Energy (meV) | THz | S (fm² per meV and atom) | Standard error of S over ten batches of directions |
| --- | --- | --- | --- |
| 7.1 | 1.73 | 0.0727 | ±0.0016 |
| 9.7 | 2.36 | 0.0708 | ±0.0007 |
| 34.4 | 8.33 | 0.0465 | ±0.0007 |
| 37.0 | 8.96 | 0.0457 | ±0.0011 |
| 43.5 | 10.53 | 0.0473 | ±0.0011 |
| 59.1 | 14.30 | 0.0460 | ±0.0004 |
| 86.4 | 20.90 | 0.0325 | ±0.0004 |
| 89.0 | 21.53 | 0.0322 | ±0.0003 |
| 105.9 | 25.61 | 0.0382 | ±0.0006 |
| 261.9 | 63.32 | 0.0327 | ±0.0004 |

Limits and warnings
The bars cover the sampling alone. Incoherent scattering, absorption, scattering by several phonons and the modes' widths are left out, as is which Q and E an instrument can reach.
In S10 45% of the rms force at 600 K isn't harmonic, so its values at that temperature and above are rough.
For Ho in S10 48% of the rms force isn't harmonic at 100 K, so that element's motion is rough from there.
No separate long-range electric term is added to the phonons, so the splitting of longitudinal from transverse optical modes is missing at Γ and rough near it.
Ordinary hydrogen scatters mostly incoherently, so a measured spectrum would follow its own motion instead.

Wall time and hardware
The phonons, the pair distributions and the neutron spectra together, in the learned potential, for S10 (46 atoms in the cell): 38 s on one H100 and 20 CPU cores, both shared with up to five other calculations.
